# A shear to the peak of the stress for F1-1: Cs3K4Hg9Au2Cl27

Its self-consistent runs, the preliminary ones and those for corrections included. Energies and band edges depend on the cutoff and k-points, and different programs and functionals share no zero. A gap that is reported also takes in k-points off these meshes
| Program | Functional | Cutoff (eV) | Cell | Å³/atom | k-points | Energy (eV) | Band edges on its mesh (eV) | Pressure (GPa) | Largest force (eV/Å) |
| --- | --- | --- | --- | --- | --- | --- | --- | --- | --- |
| Our DFT code | r2scan+rvv10 | 500 | Cs3K4Hg9Au2Cl27 | 28.771 | 7 | −203253.09477 | 3.3095 6.0015 | 0.000 | 0.0047 |
| Our DFT code | r2scan+rvv10 | 500 | Cs3K4Hg9Au2Cl27 | 28.771 | 19 | −203253.09491 | 3.3103 6.0015 | 0.000 | 0.0048 |
| Our DFT code | r2scan+rvv10 | 500 | Cs3K4Hg9Au2Cl27 | 28.771 | 10 | −203253.09133 | 3.2975 6.0025 | 0.009 | 0.0012 |
| Our DFT code | r2scan+rvv10 | 500 | Cs3K4Hg9Au2Cl27 | 29.059 | 10 | −203253.08375 | 3.1891 5.9102 | −0.146 | 0.0006 |
| Our DFT code | r2scan+rvv10 | 500 | Cs3K4Hg9Au2Cl27 | 29.059 | 10 | −203253.08093 | 3.1862 5.9083 | −0.158 | 0.0010 |
| Our DFT code | r2scan+rvv10 | 500 | Cs3K4Hg9Au2Cl27 | 29.059 | 10 | −203253.07989 | 3.1970 5.8936 | −0.162 | 0.0005 |
| Our DFT code | r2scan+rvv10 | 500 | Cs3K4Hg9Au2Cl27 | 28.771 | 10 | −203253.08998 | 3.2996 6.0033 | −0.010 | 0.0009 |
| Our DFT code | r2scan+rvv10 | 500 | Cs3K4Hg9Au2Cl27 | 28.771 | 10 | −203253.08610 | 3.2982 6.0023 | 0.011 | 0.0009 |
| Our DFT code | r2scan+rvv10 | 500 | Cs3K4Hg9Au2Cl27 | 28.782 | 10 | −203253.09186 | 3.2935 5.9997 | 0.000 | 0.0005 |
| Our DFT code | r2scan+rvv10 | 500 | Cs3K4Hg9Au2Cl27 | 28.815 | 10 | −203253.04013 | 3.2831 5.9968 | 0.010 | 0.0006 |
| Our DFT code | r2scan+rvv10 | 500 | Cs3K4Hg9Au2Cl27 | 28.827 | 10 | −203253.04038 | 3.2805 5.9899 | 0.000 | 0.0009 |
| Our DFT code | r2scan+rvv10 | 500 | Cs3K4Hg9Au2Cl27 | 28.886 | 10 | −203252.88243 | 3.2807 5.9817 | 0.032 | 0.0010 |
| Our DFT code | r2scan+rvv10 | 500 | Cs3K4Hg9Au2Cl27 | 28.939 | 10 | −203252.88398 | 3.2661 5.9595 | 0.007 | 0.0012 |
| Our DFT code | r2scan+rvv10 | 500 | Cs3K4Hg9Au2Cl27 | 28.970 | 10 | −203252.88463 | 3.2571 5.9484 | 0.001 | 0.0022 |
| Our DFT code | r2scan+rvv10 | 500 | Cs3K4Hg9Au2Cl27 | 29.111 | 10 | −203252.66138 | 3.2627 5.9081 | 0.035 | 0.0010 |
| Our DFT code | r2scan+rvv10 | 500 | Cs3K4Hg9Au2Cl27 | 29.247 | 10 | −203252.67060 | 3.2319 5.8512 | 0.010 | 0.0009 |
| Our DFT code | r2scan+rvv10 | 500 | Cs3K4Hg9Au2Cl27 | 29.346 | 10 | −203252.67456 | 3.2148 5.8112 | −0.002 | 0.0012 |
| Our DFT code | r2scan+rvv10 | 500 | Cs3K4Hg9Au2Cl27 | 29.710 | 10 | −203252.48345 | 3.2138 5.6344 | −0.021 | 0.0005 |
| Our DFT code | r2scan+rvv10 | 500 | Cs3K4Hg9Au2Cl27 | 29.843 | 10 | −203252.49977 | 3.2139 5.5608 | −0.025 | 0.0010 |
| Our DFT code | r2scan+rvv10 | 500 | Cs3K4Hg9Au2Cl27 | 29.814 | 10 | −203252.50247 | 3.2296 5.5762 | 0.010 | 0.0005 |
| Our DFT code | r2scan+rvv10 | 500 | Cs3K4Hg9Au2Cl27 | 29.830 | 10 | −203252.50343 | 3.2290 5.5625 | 0.001 | 0.0016 |
| Our DFT code | r2scan+rvv10 | 500 | Cs3K4Hg9Au2Cl27 | 29.160 | 10 | −203252.78125 | 3.2294 5.8819 | −0.006 | 0.0009 |
| Our DFT code | r2scan+rvv10 | 500 | Cs3K4Hg9Au2Cl27 | 29.129 | 10 | −203252.78126 | 3.2367 5.8940 | −0.002 | 0.0016 |
| Our DFT code | r2scan+rvv10 | 500 | Cs3K4Hg9Au2Cl27 | 29.529 | 10 | −203252.57420 | 3.2159 5.7306 | −0.004 | 0.0016 |
| Our DFT code | r2scan+rvv10 | 500 | Cs3K4Hg9Au2Cl27 | 29.618 | 10 | −203252.58008 | 3.2141 5.6886 | −0.006 | 0.0006 |
| Our DFT code | r2scan+rvv10 | 500 | Cs3K4Hg9Au2Cl27 | 29.616 | 10 | −203252.58071 | 3.2170 5.6902 | 0.000 | 0.0009 |
| Our DFT code | r2scan+rvv10 | 500 | Cs3K4Hg9Au2Cl27 | 29.050 | 10 | −203252.83425 | 3.2460 5.9212 | −0.003 | 0.0005 |
| Our DFT code | r2scan+rvv10 | 500 | Cs3K4Hg9Au2Cl27 | 29.038 | 10 | −203252.83421 | 3.2487 5.9257 | −0.001 | 0.0017 |
